# Thermal conductivity of the lattice: Ge2Bi3Sb3F32, polymorph S8

The nominal charges in Ge2Bi3Sb3F32 are Ge +4, Bi +3, Sb +5 and F -1.

Thermal conductivity of the lattice of polymorph S8, from three-phonon and isotope scattering in the learned potential (phono3py, relaxation times, with the terms between branches)
| T (K) | Mean over directions (W/(m K)) | Share from coherence between branches |
| --- | --- | --- |
| 100 | 0.774 | 13% |
| 200 | 0.549 | 38% |
| 300 | 0.516 | 55% |
| 600 | 0.520 | 76% |
| 900 | 0.545 | 84% |

At 300 K, in W/(m K)
| Mean | Error bar | Along a | Along b | Along c | Mean with 30 nm grains |
| --- | --- | --- | --- | --- | --- |
| 0.52 | ±0.08 | 0.517 | 0.515 | 0.540 | 0.466 |

Sources of the error bar of S8, added in quadrature
| Source | Arithmetic | Change (W/(m K)) |
| --- | --- | --- |
| Mesh, carried on to an endless one | (0.516 − 0.485)/(∛(125/48) − 1) | 0.082 |
| Range of the constants | 0.501 − 0.485 | 0.016 |

Diffusivity κ/C and effusivity √(κC) of S8, from the mean conductivity and the harmonic heat capacity
| T (K) | κ (W/(m K)) | C (MJ/(m³ K)) | Diffusivity (mm²/s) | Effusivity (W √s/(m² K)) |
| --- | --- | --- | --- | --- |
| 100 | 0.774 | 1.12 | 0.688 | 930 |
| 300 | 0.516 | 2.17 | 0.238 | 1060 |
| 600 | 0.520 | 2.52 | 0.207 | 1140 |

The modes of S8 at 300 K, with medians weighted by the heat carried as particles
| Median frequency (THz) | Speed (km/s) | Lifetime (ps) | Mean free path (nm) |
| --- | --- | --- | --- |
| 0.8 | 1.39 | 4.0 | 5.4 |

Anharmonicity of S8
| T (K) | Width ÷ frequency, capped at 100%, mean by heat capacity | Heat capacity in overdamped modes | Anharmonic share of the rms force |
| --- | --- | --- | --- |
| 100 | 1.6% | 0.0% | 20% |
| 300 | 4.3% | 0.0% | 34% |
| 600 | 8.1% | 0.0% | 48% |

Limits and warnings
The bar is the mean's alone, and covers the mesh and the range of the third-order constants, but those constants weren't tested against DFT for S8. It doesn't cover the harmonic supercell's size, four-phonon scattering, the shift of frequencies with temperature or defects, which may matter more.
The formula for the coherence counts beating within one layer, chain or molecular unit as flow, even where no force joins that unit to the next. So it can overstate the conductivity across weak bonds, and with it the mean, which the bar doesn't cover.
With the force constants interpolated between the supercell's own wave vectors, S8 has imaginary modes down to 0.24i THz, which are left out of any sum that meets them. At q = (0, 1/8, 1/8) in the conventional cell's reciprocal axes, interpolation gives 0.24i THz, and a supercell that holds that wave vector gives 0.25 THz. So that mode is an artefact of the interpolation.
In S8 48% of the rms force at 600 K isn't harmonic, so its values at that temperature and above are rough.
No separate long-range electric term is added to the phonons, so the splitting of longitudinal from transverse optical modes is missing at Γ and rough near it.
The values are for a perfect crystal, and assume that the phase survives at each temperature.

Wall time and hardware
The test of anharmonicity, the third-order constants and phono3py's three runs, in the learned potential, for S8 (40 atoms in the cell): 1,254 s on one H100 and 20 CPU cores, both shared with up to five other calculations.


